# Carrier masses: Zn4HI7, polymorph S1

The nominal charges in Zn4HI7 are Zn +2, H -1 and I -1.

Band edges (VASP, r²SCAN without spin–orbit coupling; interpolated by BoltzTraP2)
| State | Share that it stands for at 300 K | k-points | Valence top (eV) | Conduction bottom (eV) | Gap (eV) | Fit's miss at held-out points (meV) |
| --- | --- | --- | --- | --- | --- | --- |
| S1 | 1.00 | 117 | 1.778 | 4.482 | 2.704 | 3.9 |

Effective masses at 300 K and a net doping of 10¹⁷ per cm³, in mₑ (BoltzTraP2; the conductivity mass is the harmonic mean of three perpendicular axes; k and [u v w], a lattice direction within 8°, refer to the cell that was run, which may be oblique and unlike the conventional one, and directions in round brackets are Cartesian in its frame; ± is the largest change with a tenth of the k-points left out)
| State | Carriers | Edge's character in the run that relaxed the cell | Edge at k | Valleys there, with spin | Band's width (eV) | Conductivity mass | Lightest | Heaviest | Density-of-states mass |
| --- | --- | --- | --- | --- | --- | --- | --- | --- | --- |
| S1 | holes | I p 95% | (0, 0, 0.5) | 2 | 1.04 | 2.07 ± 0.01 | 0.75 along [1 0 0] | over 30 along [0 0 1] | 2.6 |
| S1 | electrons | Zn s 53%, I s 21%, I p 19% | (0, 0, 0.5) | 2 | 1.38 | 0.382 ± 0.002 | 0.23 along (−0.18, 0.98, 0.00) | 9.5 along [0 0 1] | 0.36 |

The undoped crystal, with the gap for atoms at rest widened by 1.49 eV, as the dielectric-dependent hybrid of r²SCAN widens it
| State | T (K) | Gap (eV) | N_c (per cm³) | N_v (per cm³) | Carriers of each kind (per cm³) |
| --- | --- | --- | --- | --- | --- |
| S1 | 300 | 4.20 | 5.4×10¹⁸ | 1.1×10²⁰ | 1.4×10⁻¹⁶ |
| S1 | 600 | 4.20 | 1.3×10¹⁹ | 3.3×10²⁰ | 150 |
| S1 | 900 | 4.20 | 2.4×10¹⁹ | 6.8×10²⁰ | 2.3×10⁸ |

The doped crystal at 300 K with one time between collisions (none for a conductivity mass over 3, and no Hall factor across an axis with such a mass)
| State | Carriers | Hall factor at 10¹⁷, for a field along the lightest, middle and heaviest axes |
| --- | --- | --- |
| S1 | electrons | none, none, 0.99 |

No mobility from the Boltzmann equation
For holes and electrons: It would need the static permittivity and the elastic constants of this cell from DFT.

In a cell as long as S1's, BoltzTraP2's fit loses some of the dispersion along the long axis, as fitting a known band on the same k-points shows. So the electrons' mass along that axis is probably too large, and their conductivity mass a little too large. No error bar covers that.

Wall time and hardware
VASP, r²SCAN, the density and the bands at 117 k-points, with their fit; 24 atoms; 1036 s on 60 CPUs (Intel Xeon)
BoltzTraP2, four fits of the bands with their transport sums; 24 atoms; 32 s on 4 CPUs (AMD EPYC)
BoltzTraP2, one fit with the sums for the Hall factor; 24 atoms; 10 s on 16 CPUs (AMD EPYC)
